# A search for the first reaction for S11: Lu3B8Sb5O24

Its self-consistent runs, the preliminary ones and those for corrections included. Energies and band edges depend on the cutoff and k-points, and different programs and functionals share no zero
| Program | Functional | Cutoff (eV) | Cell | Å³/atom | k-points | Energy (eV) | Pressure (GPa) | Largest force (eV/Å) |
| --- | --- | --- | --- | --- | --- | --- | --- | --- |
| VASP | r2scan+rvv10 (spin) | 500 | Sb8O12 | 16.799 | 8 | −300.57746 |  | 0.0768 |
| VASP | r2scan+rvv10 | 600 | Sb8O12 | 16.336 | 6 | −300.61835 | 0.066 | 0.0153 |
| VASP | r2scan+rvv10 | 600 | Sb8O12 | 16.336 | 18 | −300.62714 | 0.058 | 0.0168 |
| VASP | r2scan+rvv10 (spin) | 500 | Lu12B20O48 | 9.002 | 4 | −1126.08541 |  | 0.2871 |
| VASP | r2scan+rvv10 | 600 | Lu12B20O48 | 9.015 | 3 | −1126.11354 | 0.077 | 0.0192 |
| VASP | r2scan+rvv10 | 600 | Lu12B20O48 | 9.015 | 14 | −1126.11597 | 0.380 | 0.0177 |
| VASP | r2scan+rvv10 (spin) | 500 | B3Sb1O6 | 11.191 | 17 | −104.93920 |  | 0.0986 |
| VASP | r2scan+rvv10 | 600 | B3Sb1O6 | 10.706 | 12 | −104.98718 | −0.053 | 0.0099 |
| VASP | r2scan+rvv10 | 600 | B3Sb1O6 | 10.706 | 57 | −104.98760 | −0.067 | 0.0105 |
| VASP | r2scan+rvv10 (spin) | 500 | Sb8O12 | 18.829 | 3 | −300.31503 |  | 0.0117 |
| VASP | r2scan+rvv10 | 600 | Sb8O12 | 17.200 | 3 | −300.48100 | −0.006 | 0.0084 |
| VASP | r2scan+rvv10 | 600 | Sb8O12 | 17.200 | 8 | −300.53118 | −0.085 | 0.0261 |
| VASP | r2scan+rvv10 (spin) | 500 | Al10O16 | 9.125 | 8 | −240.58110 |  | 0.3450 |
| VASP | r2scan+rvv10 (spin) | 600 | Al10O16 | 9.067 | 8 | −240.60409 | 0.069 | 0.0064 |
| VASP | r2scan+rvv10 | 500 | Al10O16 | 9.067 | 10 | −240.20850 |  | 0.4607 |
| VASP | r2scan+rvv10 (spin) | 500 | Al10O16 | 9.067 | 10 | −240.61186 |  | 0.0063 |
| VASP | r2scan+rvv10 (spin) | 500 | Al10O16 | 9.067 | 10 | −240.59540 |  | 0.0713 |
| VASP | r2scan+rvv10 (spin) | 500 | Al10O16 | 9.067 | 18 | −240.40104 |  | 0.2471 |
| VASP | r2scan+rvv10 (spin) | 600 | Al10O16 | 9.067 | 24 | −240.60616 | 0.078 | 0.0062 |
| VASP | r2scan+rvv10 (spin) | 500 | Al4O6 | 8.514 | 13 | −95.09788 |  | 0.0292 |
| VASP | r2scan+rvv10 | 600 | Al4O6 | 8.441 | 10 | −95.10422 | 0.030 | 0.0027 |
| VASP | r2scan+rvv10 | 600 | Al4O6 | 8.441 | 32 | −95.10554 | 0.064 | 0.0028 |
| VASP | r2scan+rvv10 (spin) | 500 | Al4O6 | 9.364 | 20 | −94.79500 |  | 0.0631 |
| VASP | r2scan+rvv10 | 600 | Al4O6 | 9.300 | 13 | −94.79479 | 0.026 | 0.0050 |
| VASP | r2scan+rvv10 | 600 | Al4O6 | 9.300 | 69 | −94.79680 | 0.010 | 0.0049 |
| VASP | r2scan+rvv10 (spin) | 500 | Al16O24 | 8.998 | 8 | −379.15759 |  | 0.0680 |
| VASP | r2scan+rvv10 | 600 | Al16O24 | 8.921 | 6 | −379.18509 | −0.019 | 0.0153 |
| VASP | r2scan+rvv10 | 600 | Al16O24 | 8.921 | 18 | −379.18873 | 0.033 | 0.0154 |
| VASP | r2scan+rvv10 (spin) | 500 | Al8Sb4O18 | 11.692 | 9 | −340.72717 |  | 0.0723 |
| VASP | r2scan+rvv10 | 600 | Al8Sb4O18 | 11.583 | 6 | −340.72230 | 0.051 | 0.0253 |
| VASP | r2scan+rvv10 | 600 | Al8Sb4O18 | 11.583 | 16 | −340.73062 | 0.066 | 0.0230 |
| VASP | r2scan+rvv10 (spin) | 500 | Lu1Al3B4O12 | 8.904 | 8 | −218.15332 |  | 0.1375 |
| VASP | r2scan+rvv10 | 600 | Lu1Al3B4O12 | 8.842 | 6 | −218.17384 | 0.006 | 0.0082 |
| VASP | r2scan+rvv10 | 600 | Lu1Al3B4O12 | 8.842 | 19 | −218.17415 | 0.011 | 0.0086 |
